# Ordering by a cluster expansion and Monte Carlo: Sr2CdSi6Pb3O18

DFT here is VASP in r²SCAN+rVV10.

## The cells

The lattice of Sr2CdSi6Pb3O18 (F2), in its primitive cell (Å, degrees and fractional coordinates), with the shared sites' fillings Sr 0.333, Cd 0.167, Pb 0.5
Cc; a 6.937, b 6.950, c 9.678, α 95.6, β 69.0, γ 105.7
Sr/Cd/Pb 0.711 0.585 0.162
Sr/Cd/Pb 0.867 0.750 0.500
Si 0.779 0.126 0.213
Si 0.887 0.239 0.483
O 0.727 0.929 0.118
O 0.590 0.236 0.243
O 0.016 0.645 0.242
O 0.110 0.376 0.365
O 0.959 0.117 0.579
O 0.794 0.075 0.370
Sr/Cd/Pb 0.514 0.427 0.844
Sr/Cd/Pb 0.358 0.927 0.156
Si 0.341 0.969 0.797
Si 0.137 0.469 0.203
O 0.257 0.145 0.758
O 0.483 0.049 0.898
O 0.845 0.429 0.882
O 0.381 0.549 0.102
O 0.011 0.279 0.126
O 0.138 0.779 0.874
Sr/Cd/Pb 0.367 0.250 0.500
Sr/Cd/Pb 0.873 0.085 0.838
Si 0.370 0.739 0.517
Si 0.991 0.626 0.787
O 0.286 0.866 0.434
O 0.475 0.876 0.635
O 0.720 0.366 0.566
O 0.833 0.736 0.757
O 0.164 0.575 0.630
O 0.538 0.617 0.421

The last line of VASP's OSZICAR on the fine mesh, in eV for the primitive cell
F2-1, 30 atoms: 1 F= -.46247884E+03 E0= -.46247884E+03  d E =-.189892E-29
F2-3, 60 atoms: 1 F= -.92482912E+03 E0= -.92482912E+03  d E =-.640091E-28
F2-21, 60 atoms: 1 F= -.92466089E+03 E0= -.92466089E+03  d E =-.176471E-73
O4, 30 atoms: 1 F= -.46230445E+03 E0= -.46230445E+03  d E =-.682200E-52
O5, 30 atoms: 1 F= -.46230072E+03 E0= -.46230072E+03  d E =-.148892E-37
F2-81, 60 atoms: 1 F= -.92443194E+03 E0= -.92443194E+03  d E =-.375160E-29
O7, 30 atoms: 1 F= -.46207871E+03 E0= -.46207871E+03  d E =-.279158E-39
O8, 30 atoms: 1 F= -.46205942E+03 E0= -.46205942E+03  d E =-.321888-132
O9, 30 atoms: 1 F= -.46205849E+03 E0= -.46205849E+03  d E =-.263263-139
O10, 30 atoms: 1 F= -.46205371E+03 E0= -.46205371E+03  d E =-.940118E-19
O11, 30 atoms: 1 F= -.46204871E+03 E0= -.46204871E+03  d E =-.796671E-97
O12, 30 atoms: 1 F= -.46202454E+03 E0= -.46202454E+03  d E =-.591733E-19
O13, 30 atoms: 1 F= -.46199200E+03 E0= -.46199200E+03  d E =-.688209E-22
O14, 30 atoms: 1 F= -.46193333E+03 E0= -.46193333E+03  d E =-.284729E-98
O15, 30 atoms: 1 F= -.46193317E+03 E0= -.46193317E+03  d E =-.364162-146
O16, 30 atoms: 1 F= -.46188688E+03 E0= -.46188688E+03  d E =-.399674-142
O17, 30 atoms: 1 F= -.46186030E+03 E0= -.46186030E+03  d E =-.130539E-25
O18, 30 atoms: 1 F= -.46184562E+03 E0= -.46184562E+03  d E =-.583754-114

Orderings in DFT, in meV per atom from the lowest. Those without an earlier name are named O with their rank
| Ordering | Atoms | Space group | Volume (Å³/atom) | Gap in r²SCAN+rVV10 (eV) | DFT | Predicted with it left out |
| --- | --- | --- | --- | --- | --- | --- |
| F2-1 | 30 | P1 | 13.83 | 3.719 | 0.00 | 1.60 |
| F2-3 | 60 | P1 | 13.89 | 3.822 | 2.14 | 3.22 |
| F2-21 | 60 | P1 | 13.86 | 3.856 | 4.95 | 4.55 |
| O4 | 30 | P1 | 13.76 | 3.886 | 5.81 | 4.93 |
| O5 | 30 | P1 | 13.75 | 3.821 | 5.94 | 5.80 |
| F2-81 | 60 | P1 | 13.87 | 3.853 | 8.76 | 9.34 |
| O7 | 30 | P1 | 14.12 | 4.213 | 13.34 | 13.00 |
| O8 | 30 | P1 | 13.82 | 3.789 | 13.98 | 13.98 |
| O9 | 30 | P1 | 13.82 | 3.893 | 14.01 | 14.21 |
| O10 | 30 | P1 | 13.80 | 3.833 | 14.17 | 14.45 |
| O11 | 30 | P1 | 13.80 | 3.751 | 14.34 | 14.32 |
| O12 | 30 | P1 | 14.07 | 3.980 | 15.14 | 13.98 |
| O13 | 30 | P1 | 13.96 | 3.893 | 16.23 | 16.26 |
| O14 | 30 | P1 | 13.80 | 3.725 | 18.18 | 16.75 |
| O15 | 30 | P1 | 13.78 | 3.702 | 18.19 | 19.13 |
| O16 | 30 | P1 | 13.95 | 3.850 | 19.73 | 16.32 |
| O17 | 30 | P1 | 13.76 | 4.186 | 20.62 | 25.38 |
| O18 | 30 | P1 | 14.00 | 3.660 | 21.11 | 19.78 |

## The lowest new orderings as DFT relaxed them

O4: a 6.889, b 6.911, c 9.515, α 83.5, β 70.5, γ 75.2
Sr 0.887 0.394 0.859
Sr 0.358 0.249 0.491
Si 0.003 0.854 0.799
Si 0.363 0.766 0.518
O 0.856 0.037 0.905
O 0.848 0.744 0.760
O 0.271 0.340 0.753
O 0.480 0.624 0.634
O 0.523 0.894 0.415
O 0.166 0.923 0.639
Pb 0.345 0.601 0.149
Pb 0.528 0.059 0.837
Si 0.120 0.059 0.200
Si 0.359 0.515 0.791
O 0.989 0.890 0.221
O 0.368 0.967 0.113
O 0.712 0.603 0.116
O 0.509 0.422 0.892
O 0.158 0.693 0.881
O 0.011 0.265 0.118
Pb 0.865 0.745 0.500
Cd 0.687 0.935 0.165
Si 0.877 0.260 0.487
Si 0.769 0.397 0.209
O 0.713 0.123 0.569
O 0.098 0.133 0.365
O 0.276 0.635 0.433
O 0.594 0.273 0.222
O 0.775 0.431 0.375
O 0.954 0.373 0.588
Energy 5.81 meV per atom.

O5: a 6.898, b 6.895, c 9.713, α 86.2, β 67.5, γ 75.2
Cd 0.851 0.436 0.835
Sr 0.352 0.245 0.505
Si 0.984 0.896 0.793
Si 0.366 0.759 0.514
O 0.833 0.102 0.886
O 0.821 0.772 0.781
O 0.212 0.383 0.774
O 0.462 0.626 0.634
O 0.539 0.876 0.414
O 0.157 0.934 0.628
Pb 0.366 0.556 0.163
Pb 0.499 0.095 0.851
Si 0.150 0.018 0.209
Si 0.321 0.552 0.799
O 0.025 0.842 0.245
O 0.401 0.927 0.108
O 0.758 0.537 0.095
O 0.481 0.460 0.886
O 0.133 0.760 0.882
O 0.038 0.195 0.119
Pb 0.852 0.758 0.506
Sr 0.743 0.895 0.143
Si 0.876 0.271 0.482
Si 0.798 0.354 0.201
O 0.699 0.145 0.568
O 0.112 0.126 0.367
O 0.284 0.623 0.431
O 0.604 0.245 0.241
O 0.803 0.425 0.360
O 0.941 0.392 0.585
Energy 5.94 meV per atom.

O7: a 6.932, b 6.974, c 9.737, α 84.8, β 69.2, γ 74.2
Sr 0.856 0.441 0.836
Sr 0.356 0.249 0.501
Si 0.999 0.892 0.775
Si 0.384 0.758 0.517
O 0.850 0.089 0.869
O 0.846 0.783 0.735
O 0.246 0.364 0.757
O 0.477 0.621 0.639
O 0.563 0.870 0.423
O 0.186 0.938 0.625
Pb 0.340 0.570 0.171
Pb 0.521 0.090 0.835
Si 0.131 0.025 0.224
Si 0.332 0.538 0.794
O 0.998 0.857 0.277
O 0.373 0.918 0.127
O 0.722 0.536 0.104
O 0.474 0.451 0.897
O 0.128 0.731 0.870
O 0.013 0.196 0.129
Cd 0.870 0.759 0.505
Pb 0.720 0.893 0.165
Si 0.875 0.283 0.481
Si 0.774 0.349 0.206
O 0.715 0.150 0.574
O 0.109 0.142 0.370
O 0.294 0.635 0.433
O 0.588 0.236 0.241
O 0.776 0.421 0.362
O 0.946 0.422 0.566
Energy 13.34 meV per atom.

O8: a 6.884, b 6.916, c 9.568, α 83.9, β 70.0, γ 75.6
Pb 0.883 0.398 0.846
Sr 0.363 0.251 0.488
Si 0.995 0.854 0.798
Si 0.361 0.767 0.518
O 0.854 0.035 0.908
O 0.832 0.752 0.760
O 0.281 0.334 0.749
O 0.478 0.628 0.635
O 0.523 0.894 0.416
O 0.162 0.923 0.640
Pb 0.355 0.594 0.151
Sr 0.520 0.060 0.842
Si 0.125 0.059 0.201
Si 0.356 0.517 0.790
O 0.988 0.893 0.226
O 0.370 0.967 0.106
O 0.710 0.608 0.130
O 0.501 0.436 0.893
O 0.150 0.693 0.877
O 0.020 0.266 0.123
Pb 0.860 0.753 0.492
Cd 0.693 0.938 0.162
Si 0.880 0.253 0.488
Si 0.776 0.396 0.209
O 0.718 0.113 0.568
O 0.106 0.131 0.366
O 0.275 0.633 0.435
O 0.599 0.272 0.220
O 0.776 0.422 0.379
O 0.953 0.367 0.590
Energy 13.98 meV per atom.

O9: a 6.902, b 6.902, c 9.569, α 83.5, β 69.9, γ 75.6
Pb 0.882 0.397 0.845
Pb 0.371 0.252 0.489
Si 0.992 0.853 0.799
Si 0.355 0.772 0.518
O 0.850 0.033 0.909
O 0.831 0.751 0.759
O 0.278 0.334 0.753
O 0.475 0.630 0.632
O 0.523 0.894 0.415
O 0.158 0.925 0.641
Pb 0.358 0.592 0.153
Sr 0.518 0.059 0.843
Si 0.124 0.052 0.203
Si 0.355 0.519 0.790
O 0.988 0.885 0.229
O 0.369 0.961 0.109
O 0.717 0.608 0.126
O 0.502 0.438 0.892
O 0.149 0.694 0.877
O 0.025 0.261 0.122
Sr 0.855 0.744 0.493
Cd 0.695 0.937 0.162
Si 0.880 0.255 0.487
Si 0.785 0.396 0.207
O 0.713 0.119 0.568
O 0.101 0.125 0.369
O 0.264 0.645 0.434
O 0.610 0.270 0.219
O 0.789 0.430 0.374
O 0.947 0.375 0.589
Energy 14.01 meV per atom.

O10: a 6.871, b 6.919, c 9.724, α 85.9, β 67.8, γ 75.3
Cd 0.861 0.438 0.834
Pb 0.357 0.250 0.503
Si 0.984 0.901 0.791
Si 0.367 0.756 0.511
O 0.848 0.112 0.874
O 0.816 0.779 0.782
O 0.223 0.385 0.783
O 0.472 0.630 0.631
O 0.544 0.869 0.409
O 0.155 0.924 0.621
Pb 0.360 0.558 0.156
Sr 0.490 0.102 0.858
Si 0.142 0.017 0.212
Si 0.331 0.560 0.798
O 0.015 0.843 0.253
O 0.389 0.923 0.105
O 0.747 0.530 0.096
O 0.489 0.477 0.888
O 0.146 0.768 0.875
O 0.035 0.197 0.120
Sr 0.853 0.751 0.512
Pb 0.731 0.893 0.151
Si 0.876 0.265 0.484
Si 0.794 0.350 0.203
O 0.705 0.135 0.571
O 0.110 0.124 0.367
O 0.285 0.617 0.430
O 0.601 0.237 0.243
O 0.797 0.419 0.362
O 0.939 0.394 0.583
Energy 14.17 meV per atom.

O11: a 6.889, b 6.906, c 9.720, α 86.2, β 67.8, γ 75.3
Cd 0.860 0.438 0.835
Sr 0.349 0.247 0.505
Si 0.990 0.902 0.794
Si 0.366 0.758 0.512
O 0.850 0.112 0.878
O 0.825 0.778 0.783
O 0.226 0.378 0.777
O 0.469 0.624 0.628
O 0.537 0.876 0.410
O 0.163 0.933 0.626
Pb 0.361 0.557 0.155
Sr 0.496 0.098 0.856
Si 0.142 0.018 0.211
Si 0.333 0.553 0.796
O 0.016 0.842 0.250
O 0.389 0.925 0.105
O 0.746 0.529 0.095
O 0.490 0.471 0.886
O 0.150 0.762 0.875
O 0.034 0.197 0.120
Pb 0.860 0.753 0.512
Pb 0.729 0.894 0.153
Si 0.871 0.269 0.484
Si 0.792 0.349 0.202
O 0.695 0.144 0.572
O 0.107 0.125 0.368
O 0.279 0.623 0.432
O 0.599 0.237 0.243
O 0.795 0.421 0.361
O 0.941 0.393 0.583
Energy 14.34 meV per atom.

O12: a 6.971, b 6.963, c 9.778, α 83.3, β 67.7, γ 74.0
Pb 0.845 0.426 0.828
Sr 0.364 0.244 0.499
Si 0.989 0.874 0.777
Si 0.384 0.756 0.520
O 0.828 0.057 0.882
O 0.847 0.765 0.729
O 0.226 0.352 0.757
O 0.465 0.608 0.644
O 0.565 0.872 0.430
O 0.179 0.933 0.629
Pb 0.359 0.582 0.175
Pb 0.497 0.073 0.845
Si 0.142 0.040 0.218
Si 0.313 0.520 0.799
O 0.014 0.866 0.266
O 0.388 0.946 0.118
O 0.735 0.570 0.112
O 0.447 0.417 0.902
O 0.114 0.716 0.876
O 0.021 0.214 0.125
Cd 0.863 0.774 0.500
Sr 0.740 0.910 0.151
Si 0.880 0.281 0.481
Si 0.785 0.371 0.206
O 0.722 0.142 0.571
O 0.118 0.148 0.367
O 0.300 0.640 0.430
O 0.597 0.259 0.237
O 0.786 0.430 0.364
O 0.946 0.417 0.569
Energy 15.14 meV per atom.

O13: a 6.953, b 7.014, c 9.618, α 84.3, β 69.1, γ 72.9
Sr 0.874 0.429 0.858
Sr 0.353 0.225 0.513
Si 0.984 0.880 0.787
Si 0.369 0.744 0.518
O 0.860 0.080 0.883
O 0.808 0.791 0.761
O 0.285 0.330 0.772
O 0.475 0.618 0.641
O 0.528 0.868 0.416
O 0.162 0.919 0.628
Pb 0.314 0.525 0.169
Cd 0.547 0.107 0.836
Si 0.158 0.064 0.183
Si 0.346 0.527 0.799
O 0.089 0.861 0.199
O 0.401 0.048 0.078
O 0.661 0.557 0.127
O 0.486 0.474 0.906
O 0.116 0.700 0.872
O 0.997 0.248 0.118
Pb 0.873 0.751 0.502
Pb 0.713 0.907 0.155
Si 0.881 0.265 0.482
Si 0.752 0.370 0.221
O 0.724 0.128 0.565
O 0.111 0.140 0.354
O 0.279 0.608 0.447
O 0.595 0.229 0.258
O 0.774 0.432 0.374
O 0.948 0.380 0.586
Energy 16.23 meV per atom.

O14: a 6.917, b 6.910, c 9.699, α 85.8, β 67.5, γ 75.2
Cd 0.851 0.433 0.836
Pb 0.363 0.248 0.503
Si 0.980 0.894 0.793
Si 0.365 0.756 0.516
O 0.830 0.101 0.883
O 0.815 0.770 0.784
O 0.207 0.386 0.780
O 0.461 0.627 0.638
O 0.541 0.872 0.414
O 0.151 0.927 0.626
Sr 0.369 0.558 0.159
Pb 0.495 0.091 0.852
Si 0.152 0.017 0.207
Si 0.317 0.554 0.803
O 0.037 0.834 0.240
O 0.403 0.938 0.106
O 0.768 0.540 0.091
O 0.469 0.463 0.897
O 0.129 0.762 0.884
O 0.034 0.193 0.119
Pb 0.855 0.756 0.507
Sr 0.744 0.897 0.144
Si 0.879 0.270 0.481
Si 0.800 0.357 0.199
O 0.704 0.143 0.566
O 0.111 0.124 0.366
O 0.288 0.619 0.431
O 0.602 0.253 0.237
O 0.807 0.425 0.357
O 0.938 0.394 0.585
Energy 18.18 meV per atom.

O15: a 6.906, b 6.918, c 9.753, α 85.9, β 66.9, γ 74.8
Cd 0.854 0.435 0.832
Pb 0.370 0.245 0.498
Si 0.975 0.901 0.794
Si 0.363 0.761 0.514
O 0.832 0.107 0.887
O 0.810 0.778 0.786
O 0.213 0.381 0.788
O 0.458 0.627 0.633
O 0.540 0.875 0.413
O 0.149 0.932 0.627
Pb 0.370 0.555 0.158
Sr 0.479 0.102 0.859
Si 0.151 0.012 0.209
Si 0.320 0.557 0.801
O 0.024 0.839 0.243
O 0.402 0.921 0.106
O 0.761 0.533 0.094
O 0.480 0.476 0.888
O 0.129 0.766 0.882
O 0.049 0.194 0.116
Pb 0.857 0.755 0.508
Sr 0.745 0.889 0.141
Si 0.876 0.269 0.482
Si 0.805 0.351 0.199
O 0.698 0.147 0.573
O 0.109 0.118 0.368
O 0.285 0.627 0.428
O 0.614 0.238 0.239
O 0.806 0.421 0.358
O 0.939 0.396 0.582
Energy 18.19 meV per atom.

O16: a 6.918, b 6.981, c 9.672, α 84.0, β 69.1, γ 73.5
Pb 0.865 0.409 0.848
Sr 0.359 0.249 0.505
Si 0.977 0.873 0.778
Si 0.365 0.763 0.519
O 0.797 0.065 0.867
O 0.846 0.738 0.742
O 0.291 0.359 0.775
O 0.474 0.645 0.645
O 0.532 0.881 0.415
O 0.155 0.935 0.627
Cd 0.378 0.596 0.163
Pb 0.493 0.023 0.829
Si 0.147 0.032 0.203
Si 0.343 0.557 0.809
O 0.069 0.828 0.230
O 0.393 0.984 0.095
O 0.734 0.581 0.121
O 0.474 0.528 0.921
O 0.120 0.739 0.876
O 0.990 0.208 0.133
Sr 0.868 0.725 0.487
Pb 0.717 0.928 0.152
Si 0.885 0.245 0.485
Si 0.767 0.380 0.217
O 0.724 0.107 0.554
O 0.117 0.123 0.362
O 0.283 0.623 0.444
O 0.564 0.292 0.241
O 0.786 0.421 0.376
O 0.949 0.366 0.587
Energy 19.73 meV per atom.

O17: a 7.010, b 6.896, c 9.468, α 83.7, β 70.0, γ 73.7
Sr 0.894 0.344 0.813
Cd 0.403 0.310 0.496
Si 0.972 0.830 0.832
Si 0.356 0.811 0.570
O 0.803 0.011 0.935
O 0.855 0.719 0.758
O 0.284 0.335 0.743
O 0.471 0.646 0.678
O 0.500 0.964 0.505
O 0.135 0.938 0.697
Pb 0.342 0.569 0.139
Sr 0.526 0.017 0.798
Si 0.098 0.035 0.165
Si 0.346 0.504 0.809
O 0.954 0.878 0.214
O 0.329 0.929 0.055
O 0.696 0.585 0.091
O 0.491 0.404 0.912
O 0.127 0.662 0.910
O 0.987 0.245 0.088
Pb 0.935 0.756 0.487
Pb 0.621 0.936 0.196
Si 0.932 0.276 0.448
Si 0.770 0.399 0.195
O 0.763 0.180 0.574
O 0.110 0.111 0.322
O 0.305 0.686 0.459
O 0.581 0.286 0.256
O 0.822 0.452 0.341
O 0.051 0.387 0.520
Energy 20.62 meV per atom.

O18: a 6.968, b 7.028, c 9.632, α 83.5, β 68.5, γ 73.0
Sr 0.878 0.418 0.855
Pb 0.371 0.228 0.509
Si 0.981 0.873 0.788
Si 0.371 0.747 0.519
O 0.854 0.068 0.888
O 0.806 0.783 0.764
O 0.284 0.329 0.782
O 0.471 0.617 0.644
O 0.536 0.868 0.419
O 0.157 0.914 0.628
Pb 0.320 0.536 0.171
Cd 0.543 0.098 0.837
Si 0.148 0.061 0.181
Si 0.344 0.527 0.805
O 0.058 0.869 0.201
O 0.394 0.027 0.075
O 0.677 0.573 0.124
O 0.486 0.476 0.910
O 0.112 0.697 0.878
O 0.996 0.253 0.115
Pb 0.871 0.752 0.502
Sr 0.718 0.909 0.149
Si 0.887 0.263 0.480
Si 0.755 0.381 0.219
O 0.726 0.128 0.567
O 0.109 0.134 0.350
O 0.288 0.614 0.440
O 0.590 0.248 0.252
O 0.779 0.433 0.373
O 0.950 0.379 0.583
Energy 21.11 meV per atom.

## Every temperature

Canonical Monte Carlo (mchammer), cooling 16 boxes of 6×6×6 cells with 1296 shared sites, for about 278 kept sweeps at each temperature. Energies are from the lowest ordering in DFT, and ± is the standard error over the boxes. Vibrations are left out. The random limit has 21.17 meV per atom (its height over that ordering's fitted energy varies by ± 1.29 over refits), and an entropy of 0.2023 k per atom, from which the rest is integrated. Its error grows on cooling, and can take it below zero
| T (K) | Energy (meV/atom) | Heat capacity (k per shared site) | Entropy (k/atom) | Free energy (meV/atom) |
| --- | --- | --- | --- | --- |
| 40000 | 20.78 ± 0.01 | 0.001 ± 0.000 | 0.2022 | −676.27 |
| 16000 | 20.06 ± 0.01 | 0.004 ± 0.000 | 0.2019 | −258.26 |
| 9000 | 19.09 ± 0.01 | 0.014 ± 0.001 | 0.2009 | −136.70 |
| 6000 | 17.96 ± 0.01 | 0.032 ± 0.001 | 0.1991 | −84.96 |
| 4000 | 16.30 ± 0.01 | 0.075 ± 0.002 | 0.1950 | −50.93 |
| 3000 | 14.62 ± 0.01 | 0.128 ± 0.005 | 0.1894 | −34.33 |
| 2400 | 13.05 ± 0.01 | 0.186 ± 0.006 | 0.1825 | −24.70 |
| 2000 | 11.51 ± 0.01 | 0.255 ± 0.008 | 0.1743 | −18.54 |
| 1700 | 10.12 ± 0.02 | 0.317 ± 0.011 | 0.1656 | −14.13 |
| 1450 | 8.62 ± 0.01 | 0.333 ± 0.013 | 0.1544 | −10.68 |
| 1200 | 6.99 ± 0.02 | 0.381 ± 0.017 | 0.1400 | −7.49 |
| 1050 | 5.97 ± 0.01 | 0.367 ± 0.013 | 0.1295 | −5.74 |
| 900 | 5.03 ± 0.01 | 0.353 ± 0.015 | 0.1183 | −4.14 |
| 780 | 4.36 ± 0.01 | 0.287 ± 0.015 | 0.1089 | −2.96 |
| 680 | 3.89 ± 0.01 | 0.257 ± 0.010 | 0.1014 | −2.05 |
| 600 | 3.53 ± 0.01 | 0.233 ± 0.009 | 0.0949 | −1.37 |
| 520 | 3.20 ± 0.01 | 0.241 ± 0.010 | 0.0879 | −0.74 |
| 450 | 2.87 ± 0.01 | 0.281 ± 0.009 | 0.0799 | −0.23 |
| 390 | 2.56 ± 0.00 | 0.321 ± 0.009 | 0.0715 | 0.16 |
| 375 | 2.48 ± 0.00 | 0.322 ± 0.013 | 0.0689 | 0.25 |
| 360 | 2.38 ± 0.00 | 0.351 ± 0.014 | 0.0660 | 0.34 |
| 340 | 2.26 ± 0.00 | 0.355 ± 0.013 | 0.0619 | 0.45 |
| 330 | 2.20 ± 0.00 | 0.369 ± 0.018 | 0.0597 | 0.50 |
| 315 | 2.09 ± 0.00 | 0.364 ± 0.012 | 0.0559 | 0.57 |
| 300 | 2.00 ± 0.00 | 0.400 ± 0.013 | 0.0522 | 0.64 |
| 285 | 1.89 ± 0.00 | 0.427 ± 0.025 | 0.0480 | 0.71 |
| 270 | 1.78 ± 0.00 | 0.378 ± 0.014 | 0.0433 | 0.77 |
| 260 | 1.71 ± 0.01 | 0.374 ± 0.016 | 0.0403 | 0.80 |
| 240 | 1.57 ± 0.00 | 0.426 ± 0.038 | 0.0338 | 0.87 |
| 225 | 1.44 ± 0.01 | 0.273 ± 0.029 | 0.0273 | 0.91 |
| 195 | 1.29 ± 0.01 | 0.186 ± 0.024 | 0.0190 | 0.97 |
| 170 | 1.20 ± 0.01 | 0.075 ± 0.006 | 0.0134 | 1.00 |
| 145 | 1.14 ± 0.00 | 0.034 ± 0.009 | 0.0092 | 1.03 |
| 125 | 1.11 ± 0.00 | 0.028 ± 0.006 | 0.0064 | 1.04 |
| 105 | 1.10 ± 0.00 | 0.005 ± 0.002 | 0.0049 | 1.05 |
| 90 | 1.09 ± 0.00 | 0.002 ± 0.001 | 0.0038 | 1.06 |
| 75 | 1.09 ± 0.00 | 0.010 ± 0.006 | 0.0034 | 1.06 |
| 62 | 1.08 ± 0.00 | 0.009 ± 0.005 | 0.0027 | 1.07 |
| 50 | 1.08 ± 0.00 | 0.000 ± 0.000 | 0.0019 | 1.07 |
| 40 | 1.08 ± 0.00 | 0.000 ± 0.000 | 0.0019 | 1.07 |

Order of Sr/Cd/Pb in those boxes. α is the Warren–Cowley parameter of a shell, with its number of neighbours: negative where unlike neighbours are commoner than by chance. The strongest wave's share of the occupations' variance, and the correlation beyond a quarter of the box along each axis (a root mean square), are near 0 without long-range order. Both leave out the order that comes from each element's preference for kinds of site, which the next table has, so they are also 0 in a crystal that is fully ordered in that way
| T (K) | α at 3.82 Å (4) | α at 4.19 Å (0.667) | α at 4.51 Å (2.67) | α at 5.54 Å (0.667) | α at 5.67 Å (0.667) | Strongest wave | Far along a | Far along b | Far along c |
| --- | --- | --- | --- | --- | --- | --- | --- | --- | --- |
| 40000 | −0.001 | −0.005 | −0.001 | −0.002 | 0.001 | 0.018 | 0.02 | 0.02 | 0.02 |
| 16000 | −0.003 | −0.006 | −0.005 | 0.001 | −0.002 | 0.018 | 0.02 | 0.02 | 0.02 |
| 9000 | −0.009 | −0.005 | −0.003 | −0.001 | −0.002 | 0.018 | 0.02 | 0.02 | 0.02 |
| 6000 | −0.015 | −0.003 | −0.004 | 0.003 | −0.012 | 0.018 | 0.02 | 0.02 | 0.02 |
| 4000 | −0.027 | 0.008 | −0.002 | 0.013 | −0.024 | 0.017 | 0.02 | 0.02 | 0.02 |
| 3000 | −0.043 | 0.026 | 0.001 | 0.035 | −0.041 | 0.017 | 0.02 | 0.02 | 0.02 |
| 2400 | −0.062 | 0.053 | 0.007 | 0.060 | −0.057 | 0.017 | 0.02 | 0.02 | 0.02 |
| 2000 | −0.084 | 0.088 | 0.015 | 0.096 | −0.075 | 0.016 | 0.02 | 0.02 | 0.02 |
| 1700 | −0.105 | 0.126 | 0.025 | 0.134 | −0.097 | 0.016 | 0.02 | 0.02 | 0.02 |
| 1450 | −0.131 | 0.178 | 0.040 | 0.188 | −0.115 | 0.015 | 0.02 | 0.02 | 0.02 |
| 1200 | −0.165 | 0.249 | 0.060 | 0.259 | −0.137 | 0.014 | 0.02 | 0.02 | 0.02 |
| 1050 | −0.189 | 0.306 | 0.077 | 0.316 | −0.147 | 0.013 | 0.02 | 0.02 | 0.02 |
| 900 | −0.211 | 0.369 | 0.094 | 0.376 | −0.143 | 0.013 | 0.02 | 0.02 | 0.02 |
| 780 | −0.229 | 0.420 | 0.108 | 0.427 | −0.136 | 0.013 | 0.02 | 0.02 | 0.02 |
| 680 | −0.242 | 0.469 | 0.121 | 0.481 | −0.117 | 0.013 | 0.02 | 0.02 | 0.02 |
| 600 | −0.254 | 0.519 | 0.132 | 0.528 | −0.092 | 0.013 | 0.02 | 0.02 | 0.02 |
| 520 | −0.265 | 0.567 | 0.141 | 0.577 | −0.061 | 0.014 | 0.02 | 0.02 | 0.02 |
| 450 | −0.278 | 0.627 | 0.150 | 0.635 | −0.025 | 0.016 | 0.02 | 0.02 | 0.02 |
| 390 | −0.291 | 0.688 | 0.159 | 0.694 | 0.012 | 0.018 | 0.02 | 0.03 | 0.02 |
| 375 | −0.295 | 0.706 | 0.161 | 0.712 | 0.023 | 0.018 | 0.02 | 0.04 | 0.02 |
| 360 | −0.299 | 0.724 | 0.163 | 0.730 | 0.034 | 0.020 | 0.02 | 0.04 | 0.02 |
| 340 | −0.305 | 0.750 | 0.166 | 0.755 | 0.049 | 0.021 | 0.02 | 0.05 | 0.02 |
| 330 | −0.307 | 0.763 | 0.167 | 0.767 | 0.056 | 0.022 | 0.02 | 0.06 | 0.02 |
| 315 | −0.312 | 0.784 | 0.168 | 0.787 | 0.068 | 0.024 | 0.02 | 0.07 | 0.02 |
| 300 | −0.317 | 0.804 | 0.170 | 0.808 | 0.079 | 0.026 | 0.02 | 0.08 | 0.03 |
| 285 | −0.322 | 0.826 | 0.172 | 0.829 | 0.091 | 0.029 | 0.03 | 0.10 | 0.03 |
| 270 | −0.327 | 0.850 | 0.173 | 0.852 | 0.104 | 0.031 | 0.03 | 0.12 | 0.03 |
| 260 | −0.330 | 0.863 | 0.174 | 0.865 | 0.111 | 0.036 | 0.03 | 0.13 | 0.03 |
| 240 | −0.337 | 0.892 | 0.175 | 0.894 | 0.127 | 0.038 | 0.03 | 0.16 | 0.03 |
| 225 | −0.343 | 0.917 | 0.175 | 0.918 | 0.140 | 0.040 | 0.03 | 0.19 | 0.04 |
| 195 | −0.351 | 0.951 | 0.178 | 0.952 | 0.157 | 0.051 | 0.05 | 0.22 | 0.05 |
| 170 | −0.356 | 0.972 | 0.180 | 0.972 | 0.168 | 0.055 | 0.05 | 0.24 | 0.06 |
| 145 | −0.360 | 0.986 | 0.182 | 0.986 | 0.175 | 0.053 | 0.05 | 0.25 | 0.06 |
| 125 | −0.362 | 0.993 | 0.182 | 0.993 | 0.179 | 0.056 | 0.06 | 0.26 | 0.06 |
| 105 | −0.363 | 0.997 | 0.182 | 0.997 | 0.180 | 0.055 | 0.06 | 0.26 | 0.06 |
| 90 | −0.363 | 0.999 | 0.183 | 0.999 | 0.181 | 0.055 | 0.06 | 0.27 | 0.06 |
| 75 | −0.364 | 1.000 | 0.183 | 1.000 | 0.182 | 0.056 | 0.06 | 0.27 | 0.06 |
| 62 | −0.364 | 1.000 | 0.182 | 1.000 | 0.182 | 0.056 | 0.06 | 0.27 | 0.06 |
| 50 | −0.364 | 1.000 | 0.182 | 1.000 | 0.182 | 0.057 | 0.06 | 0.27 | 0.06 |
| 40 | −0.364 | 1.000 | 0.182 | 1.000 | 0.182 | 0.057 | 0.06 | 0.27 | 0.06 |

The three sizes side by side, as 4×4×2 / 6×6×4 / 6×6×6 cells, with about 2667 / 550 / 278 kept sweeps at each temperature. A larger box whose energy stays above a smaller one's may have fallen out of equilibrium, and its entropy is then too high
| T (K) | Energy (meV/atom) | Heat capacity (k per shared site) | Strongest wave of Sr/Cd/Pb |
| --- | --- | --- | --- |
| 40000 | 20.76 / 20.80 / 20.78 | 0.00 / 0.00 / 0.00 | 0.10 / 0.03 / 0.02 |
| 16000 | 20.02 / 20.06 / 20.06 | 0.00 / 0.00 / 0.00 | 0.10 / 0.03 / 0.02 |
| 9000 | 19.03 / 19.08 / 19.09 | 0.01 / 0.01 / 0.01 | 0.10 / 0.03 / 0.02 |
| 6000 | 17.93 / 17.95 / 17.96 | 0.03 / 0.03 / 0.03 | 0.10 / 0.03 / 0.02 |
| 4000 | 16.24 / 16.28 / 16.30 | 0.07 / 0.08 / 0.07 | 0.09 / 0.03 / 0.02 |
| 3000 | 14.56 / 14.61 / 14.62 | 0.13 / 0.13 / 0.13 | 0.09 / 0.02 / 0.02 |
| 2400 | 12.98 / 13.01 / 13.05 | 0.19 / 0.19 / 0.19 | 0.09 / 0.02 / 0.02 |
| 2000 | 11.46 / 11.52 / 11.51 | 0.25 / 0.26 / 0.26 | 0.09 / 0.02 / 0.02 |
| 1700 | 10.03 / 10.06 / 10.12 | 0.31 / 0.32 / 0.32 | 0.08 / 0.02 / 0.02 |
| 1450 | 8.57 / 8.64 / 8.62 | 0.36 / 0.34 / 0.33 | 0.08 / 0.02 / 0.01 |
| 1200 | 6.94 / 6.97 / 6.99 | 0.40 / 0.41 / 0.38 | 0.07 / 0.02 / 0.01 |
| 1050 | 5.93 / 5.99 / 5.97 | 0.38 / 0.38 / 0.37 | 0.07 / 0.02 / 0.01 |
| 900 | 4.98 / 5.02 / 5.03 | 0.35 / 0.35 / 0.35 | 0.07 / 0.02 / 0.01 |
| 780 | 4.31 / 4.35 / 4.36 | 0.29 / 0.30 / 0.29 | 0.06 / 0.02 / 0.01 |
| 680 | 3.84 / 3.89 / 3.89 | 0.26 / 0.25 / 0.26 | 0.06 / 0.02 / 0.01 |
| 600 | 3.49 / 3.53 / 3.53 | 0.24 / 0.22 / 0.23 | 0.06 / 0.02 / 0.01 |
| 520 | 3.14 / 3.19 / 3.20 | 0.26 / 0.25 / 0.24 | 0.06 / 0.02 / 0.01 |
| 450 | 2.83 / 2.86 / 2.87 | 0.29 / 0.26 / 0.28 | 0.06 / 0.02 / 0.02 |
| 390 | 2.49 / 2.56 / 2.56 | 0.36 / 0.33 / 0.32 | 0.07 / 0.02 / 0.02 |
| 375 | 2.40 / 2.47 / 2.48 | 0.37 / 0.34 / 0.32 | 0.08 / 0.03 / 0.02 |
| 360 | 2.31 / 2.38 / 2.38 | 0.40 / 0.34 / 0.35 | 0.08 / 0.03 / 0.02 |
| 340 | 2.17 / 2.26 / 2.26 | 0.40 / 0.36 / 0.36 | 0.08 / 0.03 / 0.02 |
| 330 | 2.09 / 2.18 / 2.20 | 0.40 / 0.38 / 0.37 | 0.08 / 0.03 / 0.02 |
| 315 | 1.99 / 2.09 / 2.09 | 0.40 / 0.39 / 0.36 | 0.09 / 0.03 / 0.02 |
| 300 | 1.87 / 1.99 / 2.00 | 0.47 / 0.40 / 0.40 | 0.10 / 0.04 / 0.03 |
| 285 | 1.77 / 1.88 / 1.89 | 0.41 / 0.40 / 0.43 | 0.10 / 0.04 / 0.03 |
| 270 | 1.63 / 1.77 / 1.78 | 0.42 / 0.40 / 0.38 | 0.11 / 0.04 / 0.03 |
| 260 | 1.57 / 1.70 / 1.71 | 0.42 / 0.40 / 0.37 | 0.11 / 0.05 / 0.04 |
| 240 | 1.42 / 1.54 / 1.57 | 0.36 / 0.40 / 0.43 | 0.13 / 0.05 / 0.04 |
| 225 | 1.30 / 1.46 / 1.44 | 0.31 / 0.33 / 0.27 | 0.13 / 0.05 / 0.04 |
| 195 | 1.17 / 1.25 / 1.29 | 0.19 / 0.19 / 0.19 | 0.14 / 0.07 / 0.05 |
| 170 | 1.12 / 1.19 / 1.20 | 0.12 / 0.11 / 0.08 | 0.15 / 0.07 / 0.05 |
| 145 | 1.08 / 1.12 / 1.14 | 0.04 / 0.05 / 0.03 | 0.15 / 0.07 / 0.05 |
| 125 | 1.08 / 1.09 / 1.11 | 0.02 / 0.01 / 0.03 | 0.18 / 0.07 / 0.06 |
| 105 | 1.08 / 1.08 / 1.10 | 0.00 / 0.00 / 0.01 | 0.18 / 0.07 / 0.06 |
| 90 | 1.08 / 1.08 / 1.09 | 0.00 / 0.00 / 0.00 | 0.18 / 0.07 / 0.06 |
| 75 | 1.08 / 1.08 / 1.09 | 0.00 / 0.00 / 0.01 | 0.18 / 0.07 / 0.06 |
| 62 | 1.08 / 1.08 / 1.08 | 0.00 / 0.00 / 0.01 | 0.18 / 0.07 / 0.06 |
| 50 | 1.08 / 1.08 / 1.08 | 0.00 / 0.00 / 0.00 | 0.18 / 0.07 / 0.06 |
| 40 | 1.08 / 1.08 / 1.08 | 0.00 / 0.00 / 0.00 | 0.18 / 0.07 / 0.06 |
